# More states and competing phases in DFT: Si3SnHgSe9

DFT here is VASP in r²SCAN+rVV10.

S2, as DFT relaxed it:
P1; a 7.544, b 7.666, c 15.857, α 82.0, β 76.8, γ 61.9
Si 0.604 0.658 0.852
Si 0.121 0.270 0.438
Si 0.831 0.937 0.149
Si 0.830 0.469 0.638
Si 0.550 0.138 0.354
Si 0.436 0.078 0.794
Sn 0.674 0.911 0.566
Sn 0.999 0.494 0.221
Hg 0.978 0.290 0.990
Hg 0.467 0.289 0.009
Se 0.782 0.365 0.781
Se 0.647 0.237 0.216
Se 0.836 0.953 0.410
Se 0.577 0.578 0.996
Se 0.535 0.658 0.585
Se 0.868 0.002 0.004
Se 0.344 0.989 0.365
Se 0.198 0.201 0.122
Se 0.002 0.653 0.616
Se 0.256 0.359 0.873
Se 0.137 0.749 0.194
Se 0.839 0.458 0.379
Se 0.748 0.868 0.828
Se 0.454 0.219 0.658
Se 0.021 0.167 0.575
Se 0.329 0.418 0.428
Se 0.295 0.866 0.814
Se 0.662 0.750 0.176
Si has 4 Se at 2.26–2.31 Å; Sn has 4 Se at 2.55–2.57 Å; Hg has 4 Se at 2.66–2.81 Å.

The relaxation of S2 on the coarser k-mesh, printed by the script:
step   energy/eV  volume/Å³  force/(eV/Å)  pressure/GPa  cycles
   1  -464.74939    754.991        0.2307         1.269       9
   2  -464.79204    770.174        0.2419         0.949      25
   3  -464.84359    786.576        0.1032         0.012      19
   4  -464.85008    787.083        0.0721        -0.091      16
   5  -464.85493    786.276        0.0482          0.02      17
   6  -464.85692    786.124        0.1153         0.037      13
   7  -464.82615    785.413        0.1711         0.085      28
   8  -464.85384    785.504        0.0594         0.057      16
   9   -464.8566    785.905        0.0374         0.101      13
  10   -464.8561    788.863         0.034        -0.056      15
  11  -464.85573    787.654        0.0446        -0.005      14
  12  -464.85681    787.023        0.0343         0.005      13

VASP's OSZICAR for S2, on the final 4×4×2 k-mesh:
       N       E                     dE             d eps       ncg     rms          rms(c)
DAV:   1    -0.465085682386E+03   -0.46509E+03   -0.50266E+00  9552   0.120E+01    0.414E+00
DAV:   2    -0.464991533835E+03    0.94149E-01   -0.36701E-01 10480   0.483E+00    0.293E+00
DAV:   3    -0.464996497681E+03   -0.49638E-02   -0.18232E-01 10384   0.192E+00    0.831E-01
DAV:   4    -0.464993247125E+03    0.32506E-02   -0.24763E-02 10176   0.117E+00    0.433E-01
DAV:   5    -0.464993477999E+03   -0.23087E-03   -0.35656E-03  9440   0.239E-01    0.118E-01
DAV:   6    -0.464993336815E+03    0.14118E-03   -0.51743E-04 10184   0.195E-01    0.435E-02
DAV:   7    -0.464993291281E+03    0.45533E-04   -0.10425E-04  8712   0.489E-02    0.309E-02
DAV:   8    -0.464993277860E+03    0.13422E-04   -0.57325E-06  4472   0.325E-02    0.141E-02
DAV:   9    -0.464993272516E+03    0.53441E-05   -0.39288E-06  4168   0.385E-02
   1 F= -.46499327E+03 E0= -.46499327E+03  d E =-.122221E-21

S15, as DFT relaxed it:
P1; a 6.700, b 6.723, c 19.636, α 91.0, β 96.2, γ 119.7
Si 0.764 0.441 0.099
Si 0.752 0.565 0.437
Si 0.441 0.132 0.193
Si 0.441 0.587 0.531
Si 0.989 0.392 0.947
Si 0.216 0.329 0.683
Sn 0.542 0.986 0.679
Sn 0.661 0.724 0.950
Hg 0.827 0.873 0.257
Hg 0.378 0.941 0.371
Se 0.795 0.288 0.390
Se 0.994 0.908 0.397
Se 0.384 0.522 0.413
Se 0.751 0.768 0.080
Se 0.425 0.101 0.075
Se 0.074 0.433 0.064
Se 0.405 0.806 0.237
Se 0.814 0.451 0.217
Se 0.203 0.233 0.233
Se 0.648 0.072 0.902
Se 0.276 0.360 0.904
Se 0.972 0.685 0.895
Se 0.453 0.929 0.548
Se 0.130 0.277 0.566
Se 0.783 0.591 0.555
Se 0.555 0.349 0.727
Se 0.241 0.647 0.736
Se 0.931 0.018 0.726
Si has 4 Se at 2.22–2.34 Å; Sn has 4 Se at 2.54–2.57 Å; Hg has 4 Se at 2.58–2.97 Å.

The relaxation of S15 on the coarser k-mesh, printed by the script:
step   energy/eV  volume/Å³  force/(eV/Å)  pressure/GPa  cycles
   1  -464.60253    741.619         0.223         1.139      10
   2  -464.64615    756.534        0.2306         0.743      20
   3  -464.67694    768.804        0.0965        -0.067      17
   4   -464.6828    769.367        0.0734        -0.087      14
   5  -464.69183    767.692        0.0367         0.053      17
   6  -464.99613    767.692        0.1209        -0.001      10
   7  -464.99742    752.426        0.1207         0.353      23
   8  -465.01135    760.081        0.0414         0.022      16
   9  -465.01372    761.245          0.03        -0.022      13

VASP's OSZICAR for S15, on the final 4×4×2 k-mesh:
       N       E                     dE             d eps       ncg     rms          rms(c)
DAV:   1    -0.465106920742E+03   -0.46511E+03   -0.48458E+00  9336   0.118E+01    0.415E+00
DAV:   2    -0.465012503824E+03    0.94417E-01   -0.42896E-01 10304   0.518E+00    0.298E+00
DAV:   3    -0.465015908750E+03   -0.34049E-02   -0.18455E-01 10288   0.193E+00    0.895E-01
DAV:   4    -0.465013697144E+03    0.22116E-02   -0.24427E-02 10048   0.108E+00    0.422E-01
DAV:   5    -0.465013933986E+03   -0.23684E-03   -0.37470E-03  9672   0.238E-01    0.148E-01
DAV:   6    -0.465013711061E+03    0.22292E-03   -0.65967E-04  9984   0.202E-01    0.444E-02
DAV:   7    -0.465013680652E+03    0.30409E-04   -0.11491E-04  7640   0.450E-02    0.305E-02
DAV:   8    -0.465013651944E+03    0.28708E-04   -0.11584E-05  4552   0.360E-02    0.945E-03
DAV:   9    -0.465013655306E+03   -0.33617E-05   -0.38941E-06  3928   0.413E-02
   1 F= -.46501366E+03 E0= -.46501366E+03  d E =-.130972E-49

S17, as DFT relaxed it:
P1; a 6.704, b 6.729, c 19.491, α 87.0, β 86.5, γ 60.1
Si 0.719 0.421 0.934
Si 0.279 0.088 0.596
Si 0.918 0.074 0.690
Si 0.300 0.404 0.446
Si 0.675 0.078 0.029
Si 0.359 0.071 0.181
Sn 0.020 0.740 0.177
Sn 0.634 0.741 0.449
Hg 0.651 0.670 0.758
Hg 0.096 0.703 0.868
Se 0.070 0.335 0.895
Se 0.443 0.763 0.890
Se 0.673 0.110 0.910
Se 0.950 0.092 0.571
Se 0.614 0.751 0.580
Se 0.287 0.415 0.563
Se 0.236 0.107 0.714
Se 0.584 0.332 0.738
Se 0.007 0.716 0.729
Se 0.620 0.404 0.398
Se 0.004 0.722 0.397
Se 0.288 0.103 0.402
Se 0.348 0.070 0.064
Se 0.011 0.746 0.047
Se 0.665 0.411 0.053
Se 0.653 0.762 0.233
Se 0.367 0.377 0.223
Se 0.032 0.082 0.226
Si has 4 Se at 2.22–2.34 Å; Sn has 4 Se at 2.54–2.58 Å; Hg has 4 Se at 2.58–3.00 Å.

The relaxation of S17 on the coarser k-mesh, printed by the script:
step   energy/eV  volume/Å³  force/(eV/Å)  pressure/GPa  cycles
   1  -464.53682    736.113        0.2311          1.25      11
   2  -464.59986    750.924        0.2363         0.802      27
   3  -464.66855    761.321        0.1705         0.195      16
   4  -464.67406    768.376         0.174        -0.038      17
   5  -464.68019    768.824         0.096        -0.053      17
   6   -464.6812    766.317        0.0798         0.056      12
   7  -464.68317    767.157        0.0226         0.033      13
   8  -464.98612    767.157        0.1165        -0.034      11
   9  -464.98607    751.902        0.1138         0.312      14
  10  -465.00083    759.757        0.0412         0.028      16
  11  -465.00156    760.807        0.0223        -0.009      16

VASP's OSZICAR for S17, on the final 4×4×2 k-mesh:
       N       E                     dE             d eps       ncg     rms          rms(c)
DAV:   1    -0.465098524367E+03   -0.46510E+03   -0.49303E+00  9408   0.119E+01    0.420E+00
DAV:   2    -0.465000174602E+03    0.98350E-01   -0.39706E-01 10280   0.491E+00    0.296E+00
DAV:   3    -0.465003614512E+03   -0.34399E-02   -0.18143E-01 10280   0.187E+00    0.881E-01
DAV:   4    -0.465001554464E+03    0.20600E-02   -0.23543E-02 10016   0.104E+00    0.391E-01
DAV:   5    -0.465001752839E+03   -0.19837E-03   -0.35074E-03  9480   0.232E-01    0.135E-01
DAV:   6    -0.465001561337E+03    0.19150E-03   -0.60467E-04 10096   0.194E-01    0.457E-02
DAV:   7    -0.465001526060E+03    0.35277E-04   -0.10467E-04  7528   0.437E-02    0.276E-02
DAV:   8    -0.465001500100E+03    0.25960E-04   -0.96412E-06  4440   0.345E-02    0.930E-03
DAV:   9    -0.465001502643E+03   -0.25434E-05   -0.37305E-06  4072   0.419E-02
   1 F= -.46500150E+03 E0= -.46500150E+03  d E =-.582274E-57

S18, as DFT relaxed it:
P1; a 6.699, b 6.741, c 19.588, α 84.6, β 81.0, γ 60.3
Si 0.367 0.088 0.032
Si 0.818 0.392 0.444
Si 0.608 0.078 0.183
Si 0.046 0.084 0.597
Si 0.047 0.426 0.936
Si 0.358 0.075 0.691
Sn 0.282 0.741 0.180
Sn 0.144 0.734 0.448
Hg 0.986 0.668 0.758
Hg 0.433 0.701 0.872
Se 0.158 0.387 0.400
Se 0.533 0.715 0.400
Se 0.837 0.093 0.392
Se 0.359 0.754 0.049
Se 0.678 0.093 0.065
Se 0.027 0.417 0.056
Se 0.598 0.378 0.232
Se 0.270 0.086 0.229
Se 0.894 0.761 0.230
Se 0.013 0.765 0.892
Se 0.812 0.338 0.894
Se 0.417 0.116 0.913
Se 0.058 0.749 0.579
Se 0.387 0.090 0.572
Se 0.734 0.406 0.561
Se 0.403 0.335 0.738
Se 0.993 0.106 0.715
Se 0.599 0.721 0.732
Si has 4 Se at 2.22–2.33 Å; Sn has 4 Se at 2.54–2.58 Å; Hg has 4 Se at 2.57–3.01 Å.

The relaxation of S18 on the coarser k-mesh, printed by the script:
step   energy/eV  volume/Å³  force/(eV/Å)  pressure/GPa  cycles
   1  -464.83442    740.331        0.2367         1.066       9
   2  -464.86332    755.223         0.239         0.668      18
   3  -464.89375    759.842        0.0895        -0.015      13
   4  -464.89123    760.254        0.0987        -0.091      13
   5  -464.89994    759.273         0.047          0.04      13
   6  -464.89766    758.359        0.0509         0.079      15
   7  -464.90093    759.061         0.017         0.043      16

VASP's OSZICAR for S18, on the final 4×4×2 k-mesh:
       N       E                     dE             d eps       ncg     rms          rms(c)
DAV:   1    -0.465104976339E+03   -0.46510E+03   -0.48726E+00  9320   0.118E+01    0.418E+00
DAV:   2    -0.465008201363E+03    0.96775E-01   -0.41824E-01 10328   0.510E+00    0.298E+00
DAV:   3    -0.465012061777E+03   -0.38604E-02   -0.18411E-01 10312   0.190E+00    0.908E-01
DAV:   4    -0.465009890141E+03    0.21716E-02   -0.24330E-02 10048   0.107E+00    0.434E-01
DAV:   5    -0.465010127661E+03   -0.23752E-03   -0.37224E-03  9480   0.238E-01    0.144E-01
DAV:   6    -0.465009905486E+03    0.22217E-03   -0.67213E-04  9952   0.205E-01    0.440E-02
DAV:   7    -0.465009876841E+03    0.28645E-04   -0.11928E-04  7704   0.462E-02    0.326E-02
DAV:   8    -0.465009848263E+03    0.28578E-04   -0.13046E-05  4648   0.379E-02    0.112E-02
DAV:   9    -0.465009850262E+03   -0.19990E-05   -0.41424E-06  3960   0.398E-02
   1 F= -.46500985E+03 E0= -.46500985E+03  d E =-.136457E-14

S28, as DFT relaxed it:
P1; a 6.686, b 6.722, c 38.970, α 87.7, β 87.2, γ 60.3
Si 0.925 0.599 0.515
Si 0.522 0.571 0.723
Si 0.202 0.597 0.591
Si 0.815 0.258 0.798
Si 0.926 0.597 0.967
Si 0.158 0.245 0.846
Si 0.280 0.260 0.015
Si 0.176 0.909 0.223
Si 0.569 0.251 0.090
Si 0.454 0.601 0.299
Si 0.569 0.938 0.467
Si 0.798 0.587 0.346
Sn 0.874 0.265 0.589
Sn 0.849 0.909 0.725
Sn 0.242 0.913 0.089
Sn 0.503 0.251 0.225
Hg 0.807 0.842 0.878
Hg 0.290 0.876 0.936
Hg 0.447 0.186 0.378
Hg 0.932 0.218 0.436
Se 0.515 0.888 0.699
Se 0.216 0.567 0.700
Se 0.845 0.269 0.700
Se 0.920 0.264 0.524
Se 0.248 0.595 0.532
Se 0.593 0.930 0.527
Se 0.876 0.903 0.613
Se 0.201 0.288 0.617
Se 0.504 0.612 0.612
Se 0.875 0.938 0.945
Se 0.678 0.507 0.946
Se 0.292 0.287 0.956
Se 0.816 0.924 0.790
Se 0.151 0.258 0.786
Se 0.493 0.587 0.782
Se 0.219 0.505 0.869
Se 0.798 0.280 0.857
Se 0.411 0.890 0.866
Se 0.506 0.898 0.201
Se 0.877 0.237 0.201
Se 0.172 0.612 0.197
Se 0.281 0.922 0.024
Se 0.599 0.269 0.031
Se 0.944 0.588 0.027
Se 0.580 0.548 0.114
Se 0.241 0.265 0.112
Se 0.869 0.928 0.113
Se 0.517 0.279 0.445
Se 0.319 0.849 0.447
Se 0.935 0.628 0.455
Se 0.459 0.266 0.290
Se 0.789 0.604 0.287
Se 0.131 0.927 0.281
Se 0.858 0.846 0.370
Se 0.437 0.622 0.358
Se 0.052 0.231 0.366
Si has 4 Se at 2.22–2.34 Å; Sn has 4 Se at 2.54–2.58 Å; Hg has 4 Se at 2.57–3.00 Å.

The relaxation of S28 on the coarser k-mesh, printed by the script:
step   energy/eV  volume/Å³  force/(eV/Å)  pressure/GPa  cycles
   1  -929.05119   1471.042        0.2294         1.258      12
   2  -929.16492   1498.852        0.2335         0.901      27
   3   -929.2707   1527.182        0.1915         0.188      21
   4  -929.29421   1533.072         0.128        -0.038      15
   5  -929.30099   1533.505        0.0859        -0.031      19
   6  -929.30864   1534.094        0.0489         0.032      16
   7  -929.30952   1533.879        0.0224         0.035      13
   8  -929.92384   1533.879        0.1216        -0.025      12
   9  -929.92314   1503.376        0.1181         0.328      17
  10  -929.95405   1518.464          0.04         0.048      19

VASP's OSZICAR for S28, on the final 4×4×1 k-mesh:
       N       E                     dE             d eps       ncg     rms          rms(c)
DAV:   1    -0.930100120249E+03   -0.93010E+03   -0.86452E+00  8685   0.106E+01    0.596E+00
DAV:   2    -0.929948257141E+03    0.15186E+00   -0.63889E-01 10095   0.359E+00    0.413E+00
DAV:   3    -0.929958399586E+03   -0.10142E-01   -0.32444E-01 10320   0.168E+00    0.126E+00
DAV:   4    -0.929954037582E+03    0.43620E-02   -0.48802E-02 10185   0.943E-01    0.547E-01
DAV:   5    -0.929954747961E+03   -0.71038E-03   -0.78774E-03 10155   0.250E-01    0.302E-01
DAV:   6    -0.929953923066E+03    0.82490E-03   -0.23464E-03 10350   0.220E-01    0.680E-02
DAV:   7    -0.929953964518E+03   -0.41452E-04   -0.32670E-04  8040   0.482E-02    0.576E-02
DAV:   8    -0.929953875804E+03    0.88714E-04   -0.23866E-05  4995   0.295E-02    0.141E-02
DAV:   9    -0.929953895825E+03   -0.20021E-04   -0.73081E-06  4050   0.412E-02    0.672E-03
DAV:  10    -0.929953890437E+03    0.53880E-05   -0.52808E-06  4050   0.233E-02
   1 F= -.92995389E+03 E0= -.92995389E+03  d E =-.330727E-28

S32, as DFT relaxed it:
P1; a 6.696, b 6.736, c 19.473, α 87.3, β 86.6, γ 60.2
Si 0.579 0.511 0.098
Si 0.339 0.525 0.437
Si 0.536 0.171 0.193
Si 0.979 0.512 0.532
Si 0.907 0.520 0.948
Si 0.956 0.198 0.682
Sn 0.622 0.861 0.678
Sn 0.242 0.857 0.950
Hg 0.154 0.895 0.257
Hg 0.595 0.939 0.370
Se 0.674 0.266 0.390
Se 0.247 0.881 0.397
Se 0.021 0.492 0.413
Se 0.247 0.845 0.081
Se 0.584 0.181 0.074
Se 0.914 0.508 0.065
Se 0.810 0.831 0.237
Se 0.581 0.482 0.217
Se 0.185 0.260 0.234
Se 0.230 0.222 0.900
Se 0.908 0.836 0.899
Se 0.607 0.510 0.901
Se 0.644 0.848 0.547
Se 0.971 0.185 0.565
Se 0.308 0.509 0.556
Se 0.252 0.879 0.730
Se 0.967 0.500 0.726
Se 0.634 0.199 0.729
Si has 4 Se at 2.22–2.33 Å; Sn has 4 Se at 2.54–2.57 Å; Hg has 4 Se at 2.57–3.07 Å.

The relaxation of S32 on the coarser k-mesh, printed by the script:
step   energy/eV  volume/Å³  force/(eV/Å)  pressure/GPa  cycles
   1  -464.51157    734.699        0.2178         1.258      10
   2  -464.57264     749.48        0.2248         0.882      20
   3  -464.62285    764.636        0.0884        -0.008      27
   4  -464.63098    762.016         0.091         0.042      16
   5  -464.63797    761.459        0.0685         0.075      16
   6  -464.63947    763.519        0.0639         0.057      16
   7  -464.63062    765.993        0.1463         0.081      20
   8  -464.64071     766.35        0.0346         0.068      19
   9   -464.9431     766.35        0.1266        -0.002      10
  10  -464.94362    751.115         0.127         0.354      16
  11  -464.96257    758.739        0.0614         0.033      17
  12  -464.96095    760.994        0.0307        -0.021      17

VASP's OSZICAR for S32, on the final 4×4×2 k-mesh:
       N       E                     dE             d eps       ncg     rms          rms(c)
DAV:   1    -0.465053093790E+03   -0.46505E+03   -0.48620E+00  9336   0.118E+01    0.418E+00
DAV:   2    -0.464959125974E+03    0.93968E-01   -0.40671E-01 10280   0.495E+00    0.296E+00
DAV:   3    -0.464963344245E+03   -0.42183E-02   -0.18461E-01 10312   0.192E+00    0.883E-01
DAV:   4    -0.464960935480E+03    0.24088E-02   -0.25021E-02 10024   0.108E+00    0.437E-01
DAV:   5    -0.464961189509E+03   -0.25403E-03   -0.37873E-03  9568   0.238E-01    0.153E-01
DAV:   6    -0.464960953331E+03    0.23618E-03   -0.72566E-04 10008   0.210E-01    0.424E-02
DAV:   7    -0.464960926173E+03    0.27158E-04   -0.12035E-04  7720   0.472E-02    0.331E-02
DAV:   8    -0.464960896944E+03    0.29229E-04   -0.12445E-05  4536   0.362E-02    0.113E-02
DAV:   9    -0.464960899262E+03   -0.23183E-05   -0.41745E-06  4024   0.409E-02
   1 F= -.46496090E+03 E0= -.46496090E+03  d E =-.795377E-72

S34, as DFT relaxed it:
P1; a 6.696, b 6.722, c 19.628, α 95.8, β 90.7, γ 119.8
Si 0.693 0.621 0.935
Si 0.462 0.841 0.596
Si 0.838 0.887 0.691
Si 0.114 0.472 0.447
Si 0.082 0.993 0.029
Si 0.414 0.051 0.181
Sn 0.086 0.383 0.178
Sn 0.442 0.136 0.449
Hg 0.510 0.318 0.758
Hg 0.033 0.318 0.870
Se 0.429 0.695 0.894
Se 0.626 0.264 0.891
Se 0.050 0.923 0.911
Se 0.788 0.831 0.572
Se 0.086 0.134 0.399
Se 0.126 0.501 0.564
Se 0.488 0.863 0.714
Se 0.915 0.644 0.738
Se 0.106 0.258 0.731
Se 0.460 0.170 0.580
Se 0.794 0.462 0.400
Se 0.424 0.756 0.401
Se 0.415 0.005 0.064
Se 0.086 0.336 0.048
Se 0.757 0.671 0.053
Se 0.436 0.382 0.232
Se 0.103 0.762 0.225
Se 0.731 0.050 0.224
Si has 4 Se at 2.22–2.34 Å; Sn has 4 Se at 2.54–2.58 Å; Hg has 4 Se at 2.57–3.02 Å.

The relaxation of S34 on the coarser k-mesh, printed by the script:
step   energy/eV  volume/Å³  force/(eV/Å)  pressure/GPa  cycles
   1  -464.49106    734.709        0.2075         1.253      10
   2  -464.55208    749.483        0.2133         0.863      25
   3   -464.6028    765.514        0.1489         0.035      16
   4  -464.61579     768.11        0.1089        -0.108      13
   5  -464.61906    767.978        0.1065        -0.043      18
   6  -464.61208     766.68        0.1262          0.09      18
   7  -464.62216     767.48        0.1083         0.082      16
   8  -464.61679    767.696        0.1124         0.053      18
   9   -464.6252    768.633        0.0677        -0.028      15
  10   -464.6254    767.773        0.0317          0.04      13
  11  -464.94315    767.773        0.1262        -0.032      10
  12  -464.94704      752.5        0.1263         0.298      17
  13    -464.961    759.128        0.0495         0.016      17
  14  -464.96071    760.379        0.0251        -0.016      16

VASP's OSZICAR for S34, on the final 4×4×2 k-mesh:
       N       E                     dE             d eps       ncg     rms          rms(c)
DAV:   1    -0.465054031105E+03   -0.46505E+03   -0.48421E+00  9336   0.117E+01    0.418E+00
DAV:   2    -0.464959212307E+03    0.94819E-01   -0.41315E-01 10264   0.502E+00    0.297E+00
DAV:   3    -0.464962547970E+03   -0.33357E-02   -0.17964E-01 10288   0.187E+00    0.898E-01
DAV:   4    -0.464960698539E+03    0.18494E-02   -0.23119E-02  9992   0.101E+00    0.395E-01
DAV:   5    -0.464960896668E+03   -0.19813E-03   -0.34644E-03  9488   0.229E-01    0.141E-01
DAV:   6    -0.464960691713E+03    0.20495E-03   -0.62352E-04 10080   0.196E-01    0.448E-02
DAV:   7    -0.464960661081E+03    0.30633E-04   -0.10131E-04  7480   0.424E-02    0.281E-02
DAV:   8    -0.464960632334E+03    0.28747E-04   -0.92046E-06  4384   0.330E-02    0.920E-03
DAV:   9    -0.464960636049E+03   -0.37153E-05   -0.36737E-06  4032   0.425E-02
   1 F= -.46496064E+03 E0= -.46496064E+03  d E =-.520335E-59

S43, as DFT relaxed it:
P1; a 6.688, b 6.720, c 19.526, α 86.0, β 89.5, γ 60.2
Si 0.160 0.446 0.900
Si 0.289 0.564 0.562
Si 0.515 0.138 0.806
Si 0.633 0.583 0.467
Si 0.884 0.403 0.053
Si 0.922 0.321 0.316
Sn 0.596 0.983 0.322
Sn 0.212 0.738 0.048
Hg 0.151 0.874 0.742
Hg 0.639 0.937 0.629
Se 0.230 0.289 0.610
Se 0.032 0.907 0.603
Se 0.651 0.520 0.585
Se 0.165 0.776 0.917
Se 0.494 0.109 0.924
Se 0.839 0.436 0.937
Se 0.565 0.809 0.762
Se 0.148 0.454 0.782
Se 0.765 0.238 0.764
Se 0.213 0.082 0.096
Se 0.580 0.378 0.097
Se 0.883 0.701 0.104
Se 0.633 0.922 0.452
Se 0.954 0.265 0.433
Se 0.296 0.592 0.443
Se 0.927 0.020 0.267
Se 0.595 0.639 0.273
Se 0.230 0.340 0.271
Si has 4 Se at 2.22–2.34 Å; Sn has 4 Se at 2.54–2.57 Å; Hg has 4 Se at 2.58–2.96 Å.

The relaxation of S43 on the coarser k-mesh, printed by the script:
step   energy/eV  volume/Å³  force/(eV/Å)  pressure/GPa  cycles
   1  -464.50156    736.036        0.2437         1.247      10
   2  -464.56005    750.842        0.2496         0.872      16
   3  -464.61842    764.681        0.1241         0.251      25
   4  -464.63097    766.668         0.144        -0.126      17
   5  -464.63517    765.681        0.1485        -0.102      17
   6   -464.6473    765.901        0.0685         0.018      13
   7  -464.64336    765.542        0.0888         0.089      16
   8  -464.64828    766.168        0.0374         0.055      14
   9  -464.95544    766.168        0.1185        -0.022      11
  10  -464.95501    750.933        0.1184         0.346      16
  11  -464.97046    759.308        0.0363        -0.011      17

VASP's OSZICAR for S43, on the final 4×4×2 k-mesh:
       N       E                     dE             d eps       ncg     rms          rms(c)
DAV:   1    -0.465063911482E+03   -0.46506E+03   -0.48885E+00  9392   0.120E+01    0.413E+00
DAV:   2    -0.464969036849E+03    0.94875E-01   -0.42844E-01 10308   0.515E+00    0.299E+00
DAV:   3    -0.464972960926E+03   -0.39241E-02   -0.18981E-01 10288   0.198E+00    0.892E-01
DAV:   4    -0.464970421186E+03    0.25397E-02   -0.25995E-02 10040   0.111E+00    0.459E-01
DAV:   5    -0.464970696009E+03   -0.27482E-03   -0.39392E-03  9480   0.245E-01    0.159E-01
DAV:   6    -0.464970454977E+03    0.24103E-03   -0.79223E-04  9832   0.223E-01    0.430E-02
DAV:   7    -0.464970426894E+03    0.28083E-04   -0.12826E-04  7888   0.502E-02    0.352E-02
DAV:   8    -0.464970399261E+03    0.27633E-04   -0.12539E-05  4584   0.344E-02    0.130E-02
DAV:   9    -0.464970399582E+03   -0.32113E-06   -0.39999E-06  4072   0.398E-02
   1 F= -.46497040E+03 E0= -.46497040E+03  d E =-.249643E-65

S45, as DFT relaxed it:
P1; a 6.737, b 11.643, c 19.656, α 93.5, β 96.9, γ 90.3
Si 0.393 0.230 0.023
Si 0.234 0.947 0.443
Si 0.811 0.905 0.178
Si 0.490 0.465 0.594
Si 0.713 0.243 0.930
Si 0.343 0.301 0.688
Si 0.906 0.732 0.031
Si 0.734 0.448 0.443
Si 0.812 0.592 0.178
Si 0.991 0.964 0.594
Si 0.215 0.740 0.933
Si 0.844 0.801 0.689
Sn 0.307 0.078 0.177
Sn 0.743 0.113 0.447
Sn 0.307 0.421 0.176
Sn 0.242 0.614 0.448
Hg 0.340 0.679 0.755
Hg 0.648 0.924 0.871
Hg 0.838 0.178 0.752
Hg 0.151 0.420 0.868
Se 0.558 0.287 0.398
Se 0.531 0.936 0.398
Se 0.564 0.595 0.391
Se 0.751 0.900 0.061
Se 0.238 0.066 0.048
Se 0.731 0.233 0.048
Se 0.682 0.071 0.222
Se 0.675 0.753 0.226
Se 0.140 0.905 0.222
Se 0.894 0.098 0.886
Se 0.279 0.907 0.890
Se 0.368 0.216 0.904
Se 0.813 0.128 0.577
Se 0.317 0.297 0.569
Se 0.303 0.964 0.560
Se 0.458 0.141 0.734
Se 0.048 0.964 0.712
Se 0.553 0.852 0.730
Se 0.054 0.788 0.399
Se 0.033 0.436 0.400
Se 0.069 0.096 0.392
Se 0.232 0.397 0.046
Se 0.758 0.569 0.062
Se 0.246 0.735 0.051
Se 0.141 0.601 0.224
Se 0.175 0.256 0.238
Se 0.682 0.434 0.220
Se 0.395 0.596 0.888
Se 0.783 0.412 0.892
Se 0.868 0.718 0.913
Se 0.314 0.630 0.578
Se 0.818 0.795 0.571
Se 0.802 0.465 0.559
Se 0.959 0.643 0.737
Se 0.548 0.464 0.712
Se 0.051 0.352 0.728
Si has 4 Se at 2.22–2.34 Å; Sn has 4 Se at 2.53–2.58 Å; Hg has 4 Se at 2.57–3.01 Å.

The relaxation of S45 on the coarser k-mesh, printed by the script:
step   energy/eV  volume/Å³  force/(eV/Å)  pressure/GPa  cycles
   1  -928.40208   1488.075         0.276         1.307      12
   2  -928.55901   1518.011        0.2665         0.883      18
   3  -928.72898    1533.33         0.147         0.548      19
   4  -928.80082   1548.085        0.0702          0.22      13
   5  -928.80579   1564.017        0.1086        -0.117      16
   6  -928.80261   1567.676        0.1354        -0.074      17
   7  -928.81541   1562.529        0.1144         0.052      19
   8  -928.82247   1558.627        0.0603          0.09      13
   9  -928.82025   1557.727        0.0524          0.06      14
  10  -928.82528   1561.027        0.0282         0.026      15
  11  -929.73439   1561.027        0.1499         -0.14      12
  12  -929.79524   1529.986        0.1484         0.173      12
  13  -929.87964   1522.073        0.1249         0.222      25
  14  -929.90952   1534.669        0.0615        -0.053      16
  15  -929.91487   1531.353        0.0454        -0.024      14
  16  -929.91477   1526.337        0.0492         0.034      14
  17   -929.9183   1527.828        0.0372         0.009      16

VASP's OSZICAR for S45, on the final 4×2×2 k-mesh:
       N       E                     dE             d eps       ncg     rms          rms(c)
DAV:   1    -0.930063836026E+03   -0.93006E+03   -0.86457E+00 10380   0.106E+01    0.595E+00
DAV:   2    -0.929912674639E+03    0.15116E+00   -0.63246E-01 11970   0.354E+00    0.411E+00
DAV:   3    -0.929921788061E+03   -0.91134E-02   -0.31385E-01 12345   0.165E+00    0.131E+00
DAV:   4    -0.929918494238E+03    0.32938E-02   -0.44741E-02 12240   0.908E-01    0.519E-01
DAV:   5    -0.929919006360E+03   -0.51212E-03   -0.66593E-03 12135   0.235E-01    0.268E-01
DAV:   6    -0.929918348440E+03    0.65792E-03   -0.17506E-03 12510   0.198E-01    0.713E-02
DAV:   7    -0.929918376096E+03   -0.27656E-04   -0.25080E-04  9300   0.423E-02    0.514E-02
DAV:   8    -0.929918289594E+03    0.86503E-04   -0.23240E-05  6060   0.287E-02    0.134E-02
DAV:   9    -0.929918310089E+03   -0.20495E-04   -0.64112E-06  4860   0.358E-02    0.562E-03
DAV:  10    -0.929918306205E+03    0.38837E-05   -0.50632E-06  4860   0.234E-02
   1 F= -.92991831E+03 E0= -.92991831E+03  d E =-.174943E-70

S141, as DFT relaxed it:
P1; a 6.711, b 6.739, c 39.102, α 87.8, β 86.7, γ 60.2
Si 0.822 0.489 0.453
Si 0.711 0.444 0.283
Si 0.467 0.811 0.404
Si 0.363 0.479 0.235
Si 0.399 0.175 0.159
Si 0.797 0.164 0.027
Si 0.822 0.489 0.953
Si 0.709 0.445 0.783
Si 0.466 0.812 0.904
Si 0.362 0.479 0.735
Si 0.398 0.176 0.659
Si 0.797 0.164 0.527
Sn 0.129 0.495 0.026
Sn 0.069 0.833 0.160
Sn 0.129 0.496 0.526
Sn 0.068 0.833 0.660
Hg 0.831 0.074 0.377
Hg 0.357 0.036 0.311
Hg 0.829 0.076 0.877
Hg 0.355 0.037 0.811
Se 0.766 0.705 0.307
Se 0.956 0.095 0.304
Se 0.355 0.467 0.293
Se 0.825 0.157 0.468
Se 0.483 0.815 0.463
Se 0.145 0.505 0.462
Se 0.417 0.145 0.381
Se 0.827 0.491 0.393
Se 0.224 0.719 0.382
Se 0.100 0.856 0.052
Se 0.486 0.145 0.049
Se 0.773 0.479 0.051
Se 0.363 0.156 0.218
Se 0.036 0.813 0.225
Se 0.701 0.475 0.223
Se 0.424 0.856 0.137
Se 0.104 0.477 0.132
Se 0.716 0.189 0.138
Se 0.764 0.705 0.807
Se 0.955 0.096 0.804
Se 0.353 0.468 0.794
Se 0.826 0.157 0.968
Se 0.483 0.816 0.963
Se 0.144 0.506 0.962
Se 0.417 0.146 0.881
Se 0.826 0.492 0.893
Se 0.223 0.720 0.883
Se 0.100 0.857 0.552
Se 0.486 0.146 0.549
Se 0.773 0.480 0.551
Se 0.362 0.157 0.718
Se 0.035 0.814 0.725
Se 0.700 0.476 0.724
Se 0.423 0.856 0.637
Se 0.103 0.477 0.633
Se 0.715 0.190 0.638
Si has 4 Se at 2.23–2.33 Å; Sn has 4 Se at 2.53–2.58 Å; Hg has 4 Se at 2.54–2.96 Å.

The relaxation of S141 on the coarser k-mesh, printed by the script:
step   energy/eV  volume/Å³  force/(eV/Å)  pressure/GPa  cycles
   1  -928.89245   1480.465        0.2044         1.257      12
   2  -929.02861   1510.247        0.2111         0.891      28
   3   -929.1123    1531.92        0.1479         0.381      19
   4  -929.15013    1537.12        0.1259         0.102      17
   5  -929.16674   1543.138        0.0679        -0.063      21
   6  -929.17611   1545.937        0.0607        -0.061      16
   7  -929.16929   1549.464        0.0995         -0.01      18
   8  -929.17899   1548.198        0.0468         0.029      17
   9  -929.17993   1546.608        0.0123         0.036      14
  10  -929.75331   1546.607         0.112        -0.028      10
  11  -929.75475   1515.856        0.1126         0.325      14
  12  -929.78658   1531.303        0.0493         0.009      16
  13  -929.77361   1534.949        0.0976        -0.056      21
  14  -929.78621    1532.35        0.0256         0.021      14

VASP's OSZICAR for S141, on the final 4×4×1 k-mesh:
       N       E                     dE             d eps       ncg     rms          rms(c)
DAV:   1    -0.929928664513E+03   -0.92993E+03   -0.86341E+00  8580   0.105E+01    0.595E+00
DAV:   2    -0.929780127583E+03    0.14854E+00   -0.64621E-01 10170   0.368E+00    0.414E+00
DAV:   3    -0.929791858166E+03   -0.11731E-01   -0.33681E-01 10245   0.174E+00    0.120E+00
DAV:   4    -0.929786161914E+03    0.56963E-02   -0.55036E-02 10170   0.998E-01    0.579E-01
DAV:   5    -0.929787014668E+03   -0.85275E-03   -0.88511E-03  9960   0.269E-01    0.329E-01
DAV:   6    -0.929786125754E+03    0.88891E-03   -0.27718E-03 10395   0.240E-01    0.688E-02
DAV:   7    -0.929786156916E+03   -0.31162E-04   -0.37679E-04  8145   0.524E-02    0.629E-02
DAV:   8    -0.929786077927E+03    0.78989E-04   -0.32369E-05  5310   0.314E-02    0.148E-02
DAV:   9    -0.929786088926E+03   -0.10999E-04   -0.63697E-06  4020   0.331E-02
   1 F= -.92978609E+03 E0= -.92978609E+03  d E =-.132802E-55

S344, as DFT relaxed it:
P-1; a 6.780, b 8.938, c 13.848, α 80.0, β 87.9, γ 71.3
Si 2i 0.386 0.309 0.446
Si 2i 0.801 0.260 0.136
Si 2i 0.676 0.472 0.349
Sn 2i 0.664 0.830 0.971
Hg 2i 0.601 0.031 0.306
Se 2i 0.930 0.004 0.212
Se 2i 0.216 0.339 0.593
Se 2i 0.949 0.291 0.987
Se 2i 0.677 0.456 0.664
Se 2i 0.554 0.119 0.876
Se 2i 0.143 0.538 0.793
Se 2i 0.730 0.876 0.603
Se 2i 0.447 0.360 0.117
Se 2i 0.744 0.234 0.455
Si has 4 Se at 2.25–2.33 Å; Sn has 4 Se at 2.54–2.57 Å; Hg has 2 Se at 2.50–2.51 Å.

The relaxation of S344 on the coarser k-mesh, printed by the script:
step   energy/eV  volume/Å³  force/(eV/Å)  pressure/GPa  cycles
   1  -464.67761    764.192        0.2578         1.094       9
   2  -464.69811    779.558        0.2631         0.788      16
   3  -464.73057    785.444        0.0659        -0.034      19
   4  -464.73408    782.495         0.051        -0.023      13
   5  -464.72203    781.899        0.0739          0.02      16
   6  -464.73318    782.641        0.0729         0.072      17
   7  -464.73526    782.842        0.0108         0.076      14

VASP's OSZICAR for S344, on the final 4×3×2 k-mesh:
       N       E                     dE             d eps       ncg     rms          rms(c)
DAV:   1    -0.464851045066E+03   -0.46485E+03   -0.48801E+00  6528   0.122E+01    0.394E+00
DAV:   2    -0.464768985806E+03    0.82059E-01   -0.46916E-01  7376   0.533E+00    0.299E+00
DAV:   3    -0.464774598408E+03   -0.56126E-02   -0.20378E-01  7208   0.227E+00    0.899E-01
DAV:   4    -0.464770315596E+03    0.42828E-02   -0.31672E-02  7152   0.131E+00    0.586E-01
DAV:   5    -0.464770584357E+03   -0.26876E-03   -0.40340E-03  6960   0.267E-01    0.165E-01
DAV:   6    -0.464770462294E+03    0.12206E-03   -0.40049E-04  7128   0.160E-01    0.426E-02
DAV:   7    -0.464770411211E+03    0.51083E-04   -0.68289E-05  5752   0.362E-02    0.247E-02
DAV:   8    -0.464770400983E+03    0.10227E-04   -0.45905E-06  3136   0.261E-02    0.886E-03
DAV:   9    -0.464770394248E+03    0.67352E-05   -0.23101E-06  3136   0.299E-02
   1 F= -.46477039E+03 E0= -.46477039E+03  d E =-.821960E-31

HgSe, as DFT relaxed it:
F-43m; a 6.148, b 6.148, c 6.148, α 90.0, β 90.0, γ 90.0
Hg 4a 0.000 0.000 0.000
Se 4d 0.250 0.250 0.750
Hg has 4 Se at 2.66 Å.

The relaxation of HgSe on the coarser k-mesh, printed by the script:
step  energy/eV  volume/Å³  force/(eV/Å)  pressure/GPa  cycles
   1  -63.29508     59.532             0        -1.165       9
   2  -63.30034     58.349             0         -0.18      10
   3  -63.30052     58.094             0         0.065      12

VASP's OSZICAR for HgSe, on the final 9×9×9 k-mesh:
       N       E                     dE             d eps       ncg     rms          rms(c)
DAV:   1    -0.633207580835E+02   -0.63321E+02   -0.57588E-01  2384   0.576E+00    0.139E+00
DAV:   2    -0.633074620131E+02    0.13296E-01   -0.32585E-02  3776   0.928E-01    0.636E-01
DAV:   3    -0.633070266584E+02    0.43535E-03   -0.74605E-03  2592   0.439E-01    0.337E-01
DAV:   4    -0.633072773235E+02   -0.25067E-03   -0.71212E-04  3168   0.179E-01    0.470E-02
DAV:   5    -0.633072747367E+02    0.25868E-05   -0.29982E-05  2848   0.540E-02    0.172E-02
DAV:   6    -0.633072742881E+02    0.44865E-06   -0.75186E-06  3056   0.163E-02    0.616E-03
DAV:   7    -0.633072745214E+02   -0.23337E-06   -0.10819E-06  2752   0.875E-03
   1 F= -.63307275E+02 E0= -.63307132E+02  d E =-.284926E-03
